# Thermal expansion and heat capacity: TiBe2Se3O10, polymorph S6

The nominal charges in TiBe2Se3O10 are Ti +4, Be +2, Se +4 and O -2.

Thermal expansion and heat capacity of polymorph S6, from harmonic phonons in the learned potential
| At 300 K | Value | Error bar | The bar covers |
| --- | --- | --- | --- |
| Volume expansion, first order (10⁻⁶/K) | 39.1 | ±7.3 | supercell, mesh and strain; the two theories; the potential against DFT |
| Volume expansion, quasi-harmonic over volume (10⁻⁶/K) | 46.4 | ±9.1 | the two theories; the fit's range; the potential against DFT |
| Grüneisen parameter, αBV/Cv | 0.54 | ±0.10 | supercell, mesh and strain; the two theories; the potential against DFT |
| Cp (J/(K mol of atoms)) | 17.16 | ±0.06 | supercell, mesh and strain; the expansion's bar |
| Vibrational entropy (J/(K mol of atoms)) | 18.30 | ±0.01 | supercell, mesh and strain; the potential against DFT |
| Static bulk modulus (GPa) | 29.0 | ±0.1 | supercell, mesh and strain; the potential against DFT |
| Bulk modulus, quasi-harmonic over volume (GPa) | 25.0 | ±1.6 | the fit's range; the potential against DFT |
| Cp (J/(g K)) | 0.593 | ±0.002 | supercell, mesh and strain; the expansion's bar |
| Debye temperature of the hot limit, from the mean square frequency (K) | 990 | not calculated | nothing |

Linear expansion of S6 at 300 K, to first order (10⁻⁶/K)
| Run | Along a | Along b | Along c | Least principal value | Middle | Greatest |
| --- | --- | --- | --- | --- | --- | --- |
| Main | 11.1 | −0.7 | 37.5 | −8.5 | 9.0 | 38.7 |
| Repeated with other settings | 11.7 | −2.1 | 37.7 | −8.4 | 8.7 | 39.0 |

Against temperature
| T (K) | Volume expansion, first order (10⁻⁶/K) | Volume expansion, quasi-harmonic over volume (10⁻⁶/K) | Cp, first order (J/(g K)) | Bulk modulus, quasi-harmonic over volume (GPa) |
| --- | --- | --- | --- | --- |
| 100 | 22.4 | 24.7 | 0.250 | 27.2 |
| 200 | 33.5 | 37.9 | 0.454 | 26.2 |
| 300 | 39.1 | 46.4 | 0.593 | 25.0 |
| 400 | 42.1 | 52.7 | 0.683 | 23.8 |
| 600 | 44.8 | 64.0 | 0.779 | 21.1 |

Sources of the error bar on the first-order volume expansion of S6, added in quadrature
| Source | Arithmetic | Change (10⁻⁶/K) |
| --- | --- | --- |
| supercell, mesh and strain | 39.26 − 39.10 | 0.16 |
| the two theories | 46.40 − 39.10 | 7.30 |
| the potential against DFT | 39.10 × (1.00²/0.98 − 1) | 0.80 |

Limits and warnings
No bar covers anharmonicity beyond the quasi-harmonic level or the functional's error. The test against DFT enters only as overall ratios of the forces in a fixed cell, and strains nothing, so the potential's error can be far over these bars, most of all in the bulk modulus.
With the force constants interpolated between the supercell's own wave vectors, S6 has imaginary modes down to 0.41i THz, which are left out of any sum that meets them. At q = (−1/8, 0, 0) in the conventional cell's reciprocal axes, interpolation gives 0.41i THz, and a supercell that holds that wave vector gives 0.63 THz. So that mode is an artefact of the interpolation. False softness tends to overstate the atoms' thermal motion, and makes other values that hang on the lowest modes less sure.
For Se in S6 41% of the rms force isn't harmonic at 600 K, so that element's motion is rough from there.
No separate long-range electric term is added to the phonons, so the splitting of longitudinal from transverse optical modes is missing at Γ and rough near it.
Values above room temperature assume that the phase survives.

Wall time and hardware
The relaxation and the phonons at rest, under strain and at each volume, with their tests, in the learned potential, for S6 (16 atoms in the cell): 80 s on one H100 and 20 CPU cores, both shared with up to five other calculations.
